# A search for the whole electrode reaction for S1: Dy3Au4F13

Its self-consistent runs, the preliminary ones and those for corrections included. Energies and band edges depend on the cutoff and k-points, and different programs and functionals share no zero
| Program | Functional | Cutoff (eV) | Cell | Å³/atom | k-points | Energy (eV) | Pressure (GPa) | Largest force (eV/Å) |
| --- | --- | --- | --- | --- | --- | --- | --- | --- |
| VASP | r2scan+rvv10 (spin, 4f in the core) | 500 | Dy4Au10F42 | 15.832 | 6 | −857.57085 |  | 0.5461 |
| VASP | r2scan+rvv10 (4f in the core) | 600 | Dy4Au10F42 | 14.365 | 3 | −858.34906 | 0.047 | 0.0253 |
| VASP | r2scan+rvv10 (4f in the core) | 600 | Dy4Au10F42 | 14.401 | 4 | −858.35190 | −0.013 | 0.0081 |
| VASP | r2scan+rvv10 (4f in the core) | 600 | Dy4Au10F42 | 14.401 | 14 | −858.35226 | −0.010 | 0.0073 |
| VASP | r2scan+rvv10 (spin) | 500 | Li3Au1 | 15.498 | 8 | −63.04954 |  | 0.0000 |
| VASP | r2scan+rvv10 | 600 | Li3Au1 | 15.122 | 10 | −63.08870 | 0.014 | 0.0000 |
| VASP | r2scan+rvv10 | 600 | Li3Au1 | 15.122 | 72 | −63.06380 | −0.080 | 0.0000 |
| VASP | r2scan+rvv10 (spin) | 500 | Li1F1 | 8.176 | 20 | −13.27824 |  | 0.0000 |
| VASP | r2scan+rvv10 | 600 | Li1F1 | 7.865 | 16 | −13.28396 | 0.098 | 0.0000 |
| VASP | r2scan+rvv10 | 600 | Li1F1 | 7.865 | 56 | −13.28395 | −0.220 | 0.0000 |
